# Local structure and the atoms' vibrations: Rb3SrCaCdCl9, polymorph S1117

The nominal charges in Rb3SrCaCdCl9 are Rb +1, Sr +2, Ca +2, Cd +2 and Cl -1.

Local structure and the atoms' vibrations of polymorph S1117: near contacts, from the learned potential's harmonic phonons
| Pair | Contacts in the primitive cell | Mean length (Å) | Static variance (Å²) | Thermal σ² at 20 K (Å²) | At 300 K | Range of lengths (Å) | Range of σ² at 300 K |
| --- | --- | --- | --- | --- | --- | --- | --- |
| Ca–Cl | 24 | 2.711 | 0.0006 | 0.0038 | 0.0085 | 2.648 to 2.757 | 0.0065 to 0.0106 |
| Rb–Cl | 109 | 3.521 | 0.0625 | 0.0112 | 0.0890 | 3.161 to 4.158 | 0.0175 to 0.5900 |
| Sr–Cl | 24 | 2.826 | 0.0012 | 0.0032 | 0.0079 | 2.777 to 2.912 | 0.0065 to 0.0116 |
| Cd–Cl | 24 | 2.623 | 0.0028 | 0.0035 | 0.0109 | 2.533 to 2.748 | 0.0065 to 0.0179 |

The atoms' vibrations in S1117, where β is the reduced partition function ratio for a nominal isotope one unit heavier than the element's mean mass
| Element | Kinetic energy at 300 K (meV) | Mean force constant (N/m) | 1000 ln β per mass unit at 300 K | At 600 K |
| --- | --- | --- | --- | --- |
| Cl | 40.53 | 50 | 1.86 | 0.47 |
| Ca | 42.00 | 105 | 3.03 | 0.77 |
| Rb | 39.13 | 24 | 0.16 | 0.04 |
| Sr | 40.35 | 111 | 0.69 | 0.17 |
| Cd | 39.77 | 90 | 0.34 | 0.09 |

Limits and warnings
The motion is harmonic, so the peaks are symmetric. These values have no error bar of their own.
With the force constants interpolated between the supercell's own wave vectors, S1117 has imaginary modes down to 0.13i THz, which are left out of any sum that meets them. At q = (0, 0, 1/2) in the conventional cell's reciprocal axes, interpolation gives 0.13i THz, and a supercell that holds that wave vector gives 0.20 THz. So that mode is an artefact of the interpolation.
In S1117 63% of the rms force at 300 K isn't harmonic, so its values at that temperature and above are rough.
For Rb in S1117 47% of the rms force isn't harmonic at 100 K, so that element's motion is rough from there.
No separate long-range electric term is added to the phonons, so the splitting of longitudinal from transverse optical modes is missing at Γ and rough near it.
The Rb–Cl shell has no clear end, as the next distance after 4.158 Å is 4.271 Å.
Neutrons are strongly absorbed by natural Cd, and that absorption is left out.

Wall time and hardware
The phonons, the pair distributions and the neutron spectra together, in the learned potential, for S1117 (60 atoms in the cell): 36 s on one H100 and 20 CPU cores, both shared with up to five other calculations.
